# A shear to the peak of the stress for F2-1: KY6AgAuBr21

Its self-consistent runs, the preliminary ones and those for corrections included. Energies and band edges depend on the cutoff and k-points, and different programs and functionals share no zero. A gap that is reported also takes in k-points off these meshes
| Program | Functional | Cutoff (eV) | Cell | Å³/atom | k-points | Energy (eV) | Band edges on its mesh (eV) | Pressure (GPa) | Largest force (eV/Å) |
| --- | --- | --- | --- | --- | --- | --- | --- | --- | --- |
| Our DFT code | r2scan+rvv10 | 500 | K2Ag2Y12Au2Br42 | 33.374 | 6 | −208261.54561 | 3.0704 6.1901 | 0.000 | 0.0004 |
| Our DFT code | r2scan+rvv10 | 500 | K2Ag2Y12Au2Br42 | 33.374 | 13 | −208261.54567 | 3.0704 6.1791 | 0.000 | 0.0004 |
| Our DFT code | r2scan+rvv10 | 500 | K2Ag2Y12Au2Br42 | 33.374 | 7 | −208261.54185 | 3.0655 6.1925 | 0.003 | 0.0018 |
| Our DFT code | r2scan+rvv10 | 500 | K2Ag2Y12Au2Br42 | 33.708 | 7 | −208261.52648 | 2.9620 6.1056 | −0.130 | 0.0005 |
| Our DFT code | r2scan+rvv10 | 500 | K2Ag2Y12Au2Br42 | 33.708 | 7 | −208261.52626 | 2.9587 6.1018 | −0.142 | 0.0007 |
| Our DFT code | r2scan+rvv10 | 500 | K2Ag2Y12Au2Br42 | 33.708 | 7 | −208261.53195 | 2.9604 6.0905 | −0.090 | 0.0004 |
| Our DFT code | r2scan+rvv10 | 500 | K2Ag2Y12Au2Br42 | 33.374 | 7 | −208261.53781 | 3.0763 6.1932 | −0.010 | 0.0005 |
| Our DFT code | r2scan+rvv10 | 500 | K2Ag2Y12Au2Br42 | 33.374 | 7 | −208261.53821 | 3.0640 6.1905 | 0.004 | 0.0002 |
| Our DFT code | r2scan+rvv10 | 500 | K2Ag2Y12Au2Br42 | 33.385 | 7 | −208261.54195 | 3.0625 6.1890 | −0.000 | 0.0006 |
| Our DFT code | r2scan+rvv10 | 500 | K2Ag2Y12Au2Br42 | 33.417 | 7 | −208261.49425 | 3.0431 6.1769 | 0.020 | 0.0008 |
| Our DFT code | r2scan+rvv10 | 500 | K2Ag2Y12Au2Br42 | 33.492 | 7 | −208261.49483 | 3.0192 6.1541 | −0.001 | 0.0011 |
| Our DFT code | r2scan+rvv10 | 500 | K2Ag2Y12Au2Br42 | 33.634 | 7 | −208261.39121 | 2.9722 6.1139 | 0.021 | 0.0008 |
| Our DFT code | r2scan+rvv10 | 500 | K2Ag2Y12Au2Br42 | 33.709 | 7 | −208261.39193 | 2.9466 6.0913 | 0.001 | 0.0008 |
| Our DFT code | r2scan+rvv10 | 500 | K2Ag2Y12Au2Br42 | 33.926 | 7 | −208261.30650 | 2.8877 6.0277 | −0.009 | 0.0006 |
| Our DFT code | r2scan+rvv10 | 500 | K2Ag2Y12Au2Br42 | 33.896 | 7 | −208261.30683 | 2.8959 6.0374 | −0.000 | 0.0003 |
| Our DFT code | r2scan+rvv10 | 500 | K2Ag2Y12Au2Br42 | 33.601 | 7 | −208261.44506 | 2.9809 6.1226 | −0.001 | 0.0004 |
| Our DFT code | r2scan+rvv10 | 500 | K2Ag2Y12Au2Br42 | 33.818 | 7 | −208261.34349 | 2.9159 6.0598 | −0.001 | 0.0006 |
| Our DFT code | r2scan+rvv10 | 500 | K2Ag2Y12Au2Br42 | 33.546 | 7 | −208261.47095 | 2.9995 6.1384 | −0.002 | 0.0004 |
